# Powder patterns and thermal motion: Zn4HI7, polymorph S1

DFT here is VASP in r²SCAN+rVV10.

The nominal charges in Zn4HI7 are Zn +2, H -1 and I -1.

Conventional cell of polymorph S1 at 300 K, from DFT's static cell and the learned potential's expansion by zero-point and thermal motion together
| Space group | a (Å) | b | c | α (°) | β | γ |
| --- | --- | --- | --- | --- | --- | --- |
| P1 | 4.232 | 4.299 | 44.210 | 90.0 | 87.4 | 89.9 |

Its highest X-ray peaks from 2θ = 3.1° to 70°, simulated for a wavelength of 1.5406 Å and lines 0.12° wide, each given by the reflection that adds the most at its top, and how far the learned potential's own cell would shift that
| h k l | d (Å) | 2θ (°) | Peak's height (highest = 100) | Shift in 2θ (°) |
| --- | --- | --- | --- | --- |
| 0 1 7 | 3.554 | 25.04 | 100 | 0.10 |
| 1 0 8 | 3.432 | 25.94 | 70 | 0.11 |
| 1 −1 1 | 3.012 | 29.63 | 31 | 0.49 |
| −1 1 14 | 2.145 | 42.09 | 59 | −0.03 |
| 2 0 1 | 2.116 | 42.70 | 22 | 0.84 |
| −2 1 6 | 1.819 | 50.12 | 31 | 0.81 |

Mean square displacements in S1 at 300 K, in the learned potential (Å²)
| H | Zn | I |
| --- | --- | --- |
| 0.0443 | 0.0242 | 0.0249 |

Limits and warnings
Texture, absorption, anomalous scattering and diffuse scattering are left out.
With the force constants interpolated between the supercell's own wave vectors, S1 has imaginary modes down to 0.16i THz, which are left out of any sum that meets them. At q = (1/5, 0, 1/5) in the conventional cell's reciprocal axes, interpolation gives 0.15i THz, and a supercell that holds that wave vector gives 0.43 THz. So that mode is an artefact of the interpolation.
In S1 43% of the rms force at 600 K isn't harmonic, so its values at that temperature and above are rough.
No separate long-range electric term is added to the phonons, so the splitting of longitudinal from transverse optical modes is missing at Γ and rough near it.
Ordinary hydrogen gives neutrons a large incoherent background, and the deuteride's strengths would differ.
